# Phonons of PbO2 in DFT: Si4SnPbO12

Calculated with VASP (r²SCAN+rVV10) and phonopy.

## The displacements

| Run | Atom | Displacement (Å) | Energy above the undisplaced cell (meV) | Restoring force over displacement (eV/Å²) | Electronic steps |
| --- | --- | --- | --- | --- | --- |
| 1 | O 1 | −0.0173 −0.0101 0.0000 | 3.49 | 5.762 | 10 |
| 2 | O 1 | −0.0173 0.0101 0.0000 | 5.38 | 14.914 | 9 |
| 3 | O 1 | 0.0000 −0.0095 −0.0176 | 4.62 | 10.816 | 9 |
| 4 | Pb 65 | −0.0173 −0.0101 0.0000 | 5.88 | 17.231 | 9 |
| 5 | Pb 65 | 0.0000 −0.0095 −0.0176 | 6.28 | 19.319 | 9 |
| 6 | O 1 | 0.0173 0.0101 0.0000 | 3.63 | 5.874 | 9 |
| 7 | O 1 | 0.0173 −0.0101 0.0000 | 5.34 | 14.730 | 10 |
| 8 | O 1 | 0.0000 0.0095 0.0176 | 4.54 | 11.011 | 9 |
| 9 | Pb 65 | 0.0173 0.0101 0.0000 | 5.87 | 17.474 | 9 |
| 10 | Pb 65 | 0.0000 0.0095 0.0176 | 6.21 | 19.009 | 10 |

## The run that the report quotes

```
DAV:   3    -0.224423913757E+04   -0.82443E-02   -0.21302E-01 11984   0.165E+00    0.612E-01
DAV:   4    -0.224423879270E+04    0.34487E-03   -0.27574E-02 14248   0.969E-01    0.236E-01
DAV:   5    -0.224423867572E+04    0.11698E-03   -0.37524E-03 14840   0.318E-01    0.529E-02
DAV:   6    -0.224423864530E+04    0.30426E-04   -0.26483E-04 15200   0.847E-02    0.261E-02
DAV:   7    -0.224423862514E+04    0.20159E-04   -0.65613E-05 12480   0.362E-02    0.848E-03
DAV:   8    -0.224423861542E+04    0.97185E-05   -0.94177E-06  6872   0.175E-02    0.284E-03
DAV:   9    -0.224423861762E+04   -0.21978E-05   -0.24039E-06  5584   0.908E-03
   1 F= -.22442386E+04 E0= -.22442379E+04  d E =-.147662E-02
```

```
  FREE ENERGIE OF THE ION-ELECTRON SYSTEM (eV)
  ---------------------------------------------------
  free  energy   TOTEN  =     -2244.23861762 eV

  energy  without entropy=    -2244.23714100  energy(sigma->0) =    -2244.23787931
 POSITION                                       TOTAL-FORCE (eV/Angst)
 -----------------------------------------------------------------------------------
    -11.27439      0.54988     -3.12042        -0.050291     -0.039880     -0.080943
    -16.32222      0.54988     -3.12042        -0.001579     -0.002121      0.004628
    -11.27439     -5.36272     -3.12042        -0.001700     -0.001719      0.005111
     -6.22655      0.54988     -3.12042        -0.004666     -0.004884      0.004936
    -11.27439      0.54988     -8.58662        -0.001882     -0.002135      0.006447
     -6.22655     -5.36272     -8.58662         0.004554     -0.005907      0.008167
    -11.27439     -5.36272     -8.58662        -0.003068     -0.007558      0.014088
    -16.32222     -5.36272     -8.58662        -0.002542     -0.002845      0.005676
    -13.79831      2.40642     -2.34578        -0.001026     -0.003533     -0.015748
     -8.75047     -3.50619     -2.34578         0.000963      0.012933     -0.003595
    -13.79831     -3.50619     -2.34578         0.001739      0.004882     -0.006120
     -8.75047      2.40642     -2.34578         0.009582      0.002410     -0.028990
     -3.70263     -3.50619     -7.81198        -0.000583      0.003067     -0.004083
     -8.75047     -3.50619     -7.81198        -0.000213      0.007020      0.002102
    -13.79831     -3.50619     -7.81198        -0.002721      0.001904     -0.003501
    -18.84614     -3.50619     -7.81198        -0.002701      0.001150     -0.004277
    -11.44088      2.40642     -0.38732         0.059105     -0.057941     -0.051454
     -6.39305     -3.50619     -0.38732         0.001389      0.002921      0.004341
    -11.44088     -3.50619     -0.38732         0.002574      0.002522      0.004359
     -6.39305      2.40642     -0.38732         0.007490      0.004087     -0.000289
     -1.34521     -3.50619     -5.85352         0.001822     -0.003062      0.012723
     -6.39305     -3.50619     -5.85352         0.001742      0.003582      0.006519
    -11.44088     -3.50619     -5.85352         0.000446      0.004836      0.007726
    -16.48872     -3.50619     -5.85352        -0.000010      0.002795      0.006558
    -13.96480      0.54988     -5.07888         0.010410      0.000017      0.000919
     -8.91697     -5.36272     -5.07888         0.002008     -0.001709     -0.003575
    -13.96480     -5.36272     -5.07888         0.000335     -0.003194     -0.004839
     -8.91697      0.54988     -5.07888        -0.005424     -0.007672      0.005372
     -3.86913     -5.36272    -10.54508         0.001323     -0.001986     -0.005429
     -8.91697     -5.36272    -10.54508        -0.033759      0.003390     -0.060281
    -13.96480     -5.36272    -10.54508        -0.005815     -0.008828     -0.006135
    -19.01264     -5.36272    -10.54508         0.002904      0.000330     -0.005028
     -1.17871     -0.54988     -0.38732         0.001382      0.011996      0.005270
     -6.22655     -0.54988     -0.38732        -0.006416      0.000033     -0.002199
    -11.27439     -0.54988     -0.38732        -0.007783     -0.003131     -0.016127
    -16.32222     -0.54988     -0.38732         0.000073      0.004271      0.004714
    -11.27439     -6.46249     -5.85352        -0.001925      0.000944      0.006400
     -6.22655     -0.54988     -5.85352        -0.002433      0.002449      0.005905
    -11.27439     -0.54988     -5.85352         0.002493      0.007032      0.014760
     -6.22655     -6.46249     -5.85352         0.001392      0.004200      0.006870
     -3.70263     -2.40642     -5.07888        -0.002146     -0.002662     -0.005690
     -8.75047     -2.40642     -5.07888        -0.004701      0.001110      0.001308
    -13.79831     -2.40642     -5.07888        -0.000933     -0.001923     -0.004255
    -18.84614     -2.40642     -5.07888        -0.001528     -0.004829     -0.005139
    -13.79831     -8.31903    -10.54508        -0.001071     -0.005025     -0.004389
     -8.75047     -2.40642    -10.54508         0.005655      0.010905     -0.002519
    -13.79831     -2.40642    -10.54508        -0.016338      0.005969      0.000881
     -8.75047     -8.31903    -10.54508         0.001085     -0.005921     -0.013167
     -1.34521     -2.40642     -3.12042         0.001753     -0.013790     -0.005189
     -6.39305     -2.40642     -3.12042        -0.004676      0.000427      0.009842
    -11.44088     -2.40642     -3.12042         0.010244      0.008587      0.003037
    -16.48872     -2.40642     -3.12042        -0.000188     -0.002733      0.006176
    -11.44088     -8.31903     -8.58662         0.001381     -0.004295      0.004837
     -6.39305     -2.40642     -8.58662         0.002786     -0.002819      0.005404
    -11.44088     -2.40642     -8.58662         0.000850      0.002930      0.013189
     -6.39305     -8.31903     -8.58662        -0.000557     -0.004375      0.005547
     -3.86913     -0.54988     -2.34578         0.001864      0.002673     -0.004938
     -8.91697     -0.54988     -2.34578         0.024075     -0.038647     -0.047342
    -13.96480     -0.54988     -2.34578         0.004711      0.004055     -0.008004
     -8.91697     -6.46249     -2.34578         0.001661      0.003412     -0.006438
    -13.96480     -6.46249     -7.81198         0.001238      0.002338     -0.004493
     -8.91697     -0.54988     -7.81198         0.001320      0.005923     -0.001318
     -3.86913     -6.46249     -7.81198         0.002772      0.004435     -0.001903
     -8.91697     -6.46249     -7.81198         0.004979     -0.000181      0.001954
    -10.09568      1.06578     -1.38414        -0.025931      0.165930      0.350291
    -15.14351      1.07530     -1.36655         0.000678     -0.000661      0.004666
    -10.09568     -4.83731     -1.36655        -0.003551     -0.005332      0.002612
     -5.04784      1.07530     -1.36655        -0.001806      0.004725      0.002141
    -10.09568      1.07530     -6.83275         0.002190      0.001381     -0.008949
     -5.04784     -4.83731     -6.83275        -0.002347      0.000335     -0.004846
    -10.09568     -4.83731     -6.83275         0.000369      0.000210     -0.008043
    -15.14351     -4.83731     -6.83275         0.002984      0.002052     -0.000769
    -12.61959      1.88101     -4.09965        -0.032923      0.030370     -0.017069
     -7.57176     -4.03160     -4.09965         0.000287     -0.007381     -0.003197
    -12.61959     -4.03160     -4.09965        -0.001789     -0.005450     -0.004353
     -7.57176      1.88101     -4.09965         0.014506      0.013038     -0.007035
     -2.52392     -4.03160     -9.56585        -0.001390     -0.000895     -0.001370
     -7.57176     -4.03160     -9.56585        -0.031285     -0.016041     -0.021920
    -12.61959     -4.03160     -9.56585         0.027025      0.001454     -0.031210
    -17.66743     -4.03160     -9.56585         0.001532     -0.002263     -0.000283
    -10.09568     -6.98791     -4.09965         0.000710      0.000394     -0.000986
     -5.04784     -1.07530     -4.09965         0.003295      0.001278     -0.002788
    -10.09568     -1.07530     -4.09965         0.000043     -0.051404     -0.058988
    -15.14351     -1.07530     -4.09965        -0.003576     -0.003632      0.000619
    -10.09568     -6.98791     -9.56585         0.010551      0.035476     -0.010705
    -15.14351     -6.98791     -9.56585         0.000386      0.001150     -0.002444
    -10.09568     -1.07530     -9.56585        -0.000179     -0.015010     -0.008881
     -5.04784     -6.98791     -9.56585         0.003946     -0.005795      0.000231
     -2.52392     -1.88101     -1.36655         0.018014     -0.020646      0.020758
     -7.57176     -1.88101     -1.36655         0.024118     -0.019509      0.021639
    -12.61959     -1.88101     -1.36655        -0.006938     -0.003797      0.011779
    -17.66743     -1.88101     -1.36655        -0.004522     -0.001816      0.011705
    -12.61959     -7.79362     -6.83275        -0.001765      0.006686     -0.000627
     -7.57176     -1.88101     -6.83275         0.000001     -0.000998     -0.004408
    -12.61959     -1.88101     -6.83275        -0.001615     -0.004109     -0.005411
     -7.57176     -7.79362     -6.83275        -0.002441      0.004024     -0.000528
 -----------------------------------------------------------------------------------
    total drift:                               -0.000556      0.000282      0.000321
```

## Frequencies at the wave vectors that the supercell holds, in THz

(0.000, 0.500, 0.000): 1.61 1.61 1.88 1.88 2.66 2.66 3.26 3.26 3.78 3.78 5.16 5.16 5.51 5.51 5.94 5.94 6.72 6.72 8.52 8.52 10.88 10.88 11.23 11.23 12.51 12.51 14.21 14.21 15.70 15.70 16.32 16.32 17.04 17.04 18.63 18.63

(−0.250, −0.250, 0.500): 1.69 1.72 2.23 2.29 2.71 3.05 3.43 3.52 4.10 4.13 4.43 4.82 5.30 5.64 6.22 6.48 7.10 7.78 7.87 8.46 11.12 11.51 12.25 12.45 13.03 13.39 13.71 14.14 14.55 15.07 15.60 16.24 17.81 18.18 18.41 18.72

(0.500, 0.500, 0.000): 1.74 1.74 1.74 1.74 3.18 3.18 3.18 3.18 4.75 4.75 4.75 4.75 5.60 5.60 5.60 5.60 7.65 7.65 7.65 7.65 12.18 12.18 12.18 12.18 13.36 13.36 13.36 13.36 14.79 14.79 14.79 14.79 18.44 18.44 18.44 18.44

(0.500, 0.000, 0.000): 2.11 2.11 2.36 2.36 3.11 3.11 3.49 3.49 3.97 3.97 4.18 4.18 5.49 5.49 5.72 5.72 7.92 7.92 7.93 7.93 10.54 10.54 12.03 12.03 12.22 12.22 14.27 14.27 14.81 14.81 15.50 15.50 18.34 18.34 18.67 18.67
